# Thermal expansion and heat capacity: CeV3SbF20, polymorph S37

The nominal charges in CeV3SbF20 are Ce +3, V +4, Sb +5 and F -1.

Thermal expansion and heat capacity of polymorph S37, from harmonic phonons in the learned potential
| At 300 K | Value | Error bar | The bar covers |
| --- | --- | --- | --- |
| Volume expansion, first order (10⁻⁶/K) | 79.8 | ±30.9 | supercell, mesh and strain; the two theories |
| Volume expansion, quasi-harmonic over volume (10⁻⁶/K) | 110.7 | ±35.2 | the two theories; the fit's range |
| Grüneisen parameter, αBV/Cv | 0.44 | ±0.17 | supercell, mesh and strain; the two theories |
| Cp (J/(K mol of atoms)) | 20.26 | ±0.16 | supercell, mesh and strain; the expansion's bar |
| Vibrational entropy (J/(K mol of atoms)) | 25.12 | ±0.01 | supercell, mesh and strain |
| Static bulk modulus (GPa) | 12.7 | ±0.1 | supercell, mesh and strain |
| Bulk modulus, quasi-harmonic over volume (GPa) | 8.7 | ±1.1 | the fit's range |
| Cp (J/(g K)) | 0.637 | ±0.005 | supercell, mesh and strain; the expansion's bar |
| Debye temperature of the hot limit, from the mean square frequency (K) | 710 | not calculated | nothing |

Linear expansion of S37 at 300 K, to first order (10⁻⁶/K)
| Run | Along a | Along b | Along c | Least principal value | Middle | Greatest |
| --- | --- | --- | --- | --- | --- | --- |
| Main | 40.1 | 32.9 | 14.9 | −6.9 | 40.1 | 46.6 |
| Repeated with other settings | 40.2 | 32.5 | 14.5 | −6.5 | 40.2 | 45.6 |

Against temperature
| T (K) | Volume expansion, first order (10⁻⁶/K) | Volume expansion, quasi-harmonic over volume (10⁻⁶/K) | Cp, first order (J/(g K)) | Bulk modulus, quasi-harmonic over volume (GPa) |
| --- | --- | --- | --- | --- |
| 100 | 54.8 | 58.0 | 0.323 | 11.2 |
| 200 | 73.2 | 87.4 | 0.531 | 10.0 |
| 300 | 79.8 | 110.7 | 0.637 | 8.7 |
| 400 | 82.8 | 139.6 | 0.696 | 7.2 |
| 600 | 85.2 | none | 0.752 | none |

Sources of the error bar on the first-order volume expansion of S37, added in quadrature
| Source | Arithmetic | Change (10⁻⁶/K) |
| --- | --- | --- |
| supercell, mesh and strain | 79.33 − 79.84 | −0.51 |
| the two theories | 110.70 − 79.84 | 30.86 |

Limits and warnings
No bar covers anharmonicity beyond the quasi-harmonic level or the functional's error.
The potential has no spins, so magnetic order, its heat capacity and its coupling to the lattice are left out.
In S37 58% of the rms force at 600 K isn't harmonic, so its values at that temperature and above are rough.
For F in S37 44% of the rms force isn't harmonic at 300 K, so that element's motion is rough from there.
No separate long-range electric term is added to the phonons, so the splitting of longitudinal from transverse optical modes is missing at Γ and rough near it.
Values above room temperature assume that the phase survives.

Wall time and hardware
The relaxation and the phonons at rest, under strain and at each volume, with their tests, in the learned potential, for S37 (50 atoms in the cell): 150 s on one H100 and 20 CPU cores, both shared with up to five other calculations.


The route over volume fits a parabola to the phonons' free energy and entropy. On the same volumes, other polynomials give:
| T (K) | Fit | Volume expansion (10⁻⁶/K) | Bulk modulus (GPa) |
| --- | --- | --- | --- |
| 300 | Parabola, as above | 110.7 | 8.7 |
| 300 | Cubic | 78.9 | 11.9 |
| 300 | Quartic | 81.1 | 11.3 |
| 400 | Parabola, as above | 139.6 | 7.2 |
| 400 | Cubic | 66.9 | 13.3 |
| 400 | Quartic | 81.6 | 11.0 |
So these quasi-harmonic values hang on the fit's order, which no bar covers. The higher orders also follow the noise more, so they
  don't replace the parabola's.